# A search under pressure: Ti6Sn2PbBr36

DFT here is VASP in r²SCAN+rVV10.

P1 at 20 GPa, as DFT relaxed it:
P1; a 8.860, b 10.297, c 12.215, α 70.8, β 71.8, γ 64.8
Ti 0.910 0.142 0.928
Ti 0.872 0.630 0.186
Ti 0.454 0.711 0.145
Ti 0.429 0.161 0.420
Ti 0.010 0.268 0.365
Ti 0.955 0.763 0.617
Sn 0.767 0.500 0.747
Sn 0.354 0.613 0.689
Pb 0.347 0.098 0.953
Br 0.550 0.274 0.489
Br 0.764 0.075 0.840
Br 0.631 0.392 0.661
Br 0.699 0.941 0.657
Br 0.322 0.035 0.605
Br 0.584 0.837 0.943
Br 0.406 0.209 0.736
Br 0.491 0.724 0.775
Br 0.087 0.843 0.719
Br 0.333 0.627 0.055
Br 0.181 0.956 0.890
Br 0.277 0.470 0.891
Br 0.902 0.605 0.830
Br 0.120 0.407 0.164
Br 0.960 0.746 0.995
Br 0.026 0.280 0.995
Br 0.653 0.374 0.950
Br 0.884 0.187 0.276
Br 0.731 0.515 0.113
Br 0.832 0.030 0.118
Br 0.456 0.170 0.080
Br 0.675 0.960 0.387
Br 0.504 0.306 0.224
Br 0.598 0.827 0.217
Br 0.211 0.937 0.162
Br 0.451 0.749 0.492
Br 0.279 0.068 0.336
Br 0.376 0.593 0.334
Br 0.001 0.712 0.273
Br 0.206 0.521 0.602
Br 0.063 0.865 0.432
Br 0.154 0.379 0.436
Br 0.760 0.492 0.384
Br 0.026 0.277 0.720
Br 0.836 0.643 0.538
Br 0.928 0.149 0.556
Ti has 6 Br at 2.26–2.59 Å; Sn has 6 Br at 2.45–2.58 Å; Pb has 6 Br at 2.49–2.86 Å.

VASP's OSZICAR for P1 at 20 GPa, and the stress from its OUTCAR, to which the script adds a correction for the finite basis (the Pulay stress):
       N       E                     dE             d eps       ncg     rms          rms(c)
DAV:   1    -0.698184887619E+03   -0.69818E+03   -0.10423E+01  8640   0.235E+01    0.795E+00
DAV:   2    -0.697901229249E+03    0.28366E+00   -0.37980E+00  9008   0.273E+01    0.915E+00
DAV:   3    -0.696371874654E+03    0.15294E+01   -0.86890E-01  8832   0.198E+01    0.173E+00
DAV:   4    -0.696409414760E+03   -0.37540E-01   -0.21772E-01  9240   0.331E+00    0.921E-01
DAV:   5    -0.696416538377E+03   -0.71236E-02   -0.56868E-02  9136   0.161E+00    0.644E-01
DAV:   6    -0.696412847342E+03    0.36910E-02   -0.13055E-02  9360   0.124E+00    0.195E-01
DAV:   7    -0.696413262859E+03   -0.41552E-03   -0.26527E-03  9144   0.416E-01    0.131E-01
DAV:   8    -0.696412941390E+03    0.32147E-03   -0.55750E-04  9048   0.281E-01    0.595E-02
DAV:   9    -0.696412883587E+03    0.57803E-04   -0.28882E-04  7800   0.108E-01    0.158E-02
DAV:  10    -0.696412887233E+03   -0.36455E-05   -0.42873E-05  4560   0.608E-02
   1 F= -.69641289E+03 E0= -.69641289E+03  d E =-.237035E-11
  in kB     197.50090   197.50979   197.52799    -0.06730    -0.02063    -0.02961
  external pressure =      197.51 kB  Pullay stress =        0.00 kB

P2 at 20 GPa, as DFT relaxed it:
P1; a 8.865, b 10.329, c 12.190, α 70.7, β 71.7, γ 64.6
Ti 0.100 0.848 0.074
Ti 0.679 0.931 0.034
Ti 0.229 0.483 0.259
Ti 0.597 0.799 0.603
Ti 0.536 0.290 0.860
Ti 0.125 0.384 0.805
Sn 0.199 0.942 0.534
Sn 0.787 0.066 0.469
Pb 0.659 0.436 0.281
Br 0.717 0.920 0.680
Br 0.619 0.410 0.672
Br 0.791 0.068 0.838
Br 0.525 0.282 0.505
Br 0.490 0.694 0.788
Br 0.401 0.177 0.784
Br 0.550 0.855 0.944
Br 0.345 0.043 0.615
Br 0.265 0.486 0.894
Br 0.177 0.966 0.885
Br 0.349 0.620 0.060
Br 0.102 0.806 0.731
Br 0.057 0.250 0.998
Br 0.958 0.736 0.001
Br 0.103 0.404 0.170
Br 0.880 0.600 0.829
Br 0.821 0.042 0.110
Br 0.748 0.536 0.067
Br 0.918 0.175 0.265
Br 0.671 0.365 0.946
Br 0.605 0.799 0.224
Br 0.506 0.287 0.228
Br 0.659 0.951 0.388
Br 0.428 0.150 0.063
Br 0.349 0.615 0.336
Br 0.284 0.076 0.332
Br 0.467 0.715 0.504
Br 0.224 0.928 0.164
Br 0.163 0.362 0.452
Br 0.055 0.836 0.449
Br 0.229 0.520 0.618
Br 0.984 0.709 0.275
Br 0.926 0.167 0.560
Br 0.855 0.616 0.566
Br 0.003 0.286 0.726
Br 0.797 0.487 0.404
Ti has 6 Br at 2.26–2.59 Å; Sn has 6 Br at 2.45–2.59 Å; Pb has 6 Br at 2.47–2.84 Å; Br–Br contacts of 2.74 Å.

VASP's OSZICAR for P2 at 20 GPa, and the stress from its OUTCAR, to which the script adds a correction for the finite basis (the Pulay stress):
       N       E                     dE             d eps       ncg     rms          rms(c)
DAV:   1    -0.700207681952E+03   -0.70021E+03   -0.11436E+01  8648   0.318E+01    0.106E+01
DAV:   2    -0.698683718296E+03    0.15240E+01   -0.68727E+00  8944   0.337E+01    0.120E+01
DAV:   3    -0.696375177699E+03    0.23085E+01   -0.15463E+00  8568   0.275E+01    0.265E+00
DAV:   4    -0.696370228772E+03    0.49489E-02   -0.54235E-01  9224   0.436E+00    0.140E+00
DAV:   5    -0.696360749526E+03    0.94792E-02   -0.92958E-02  9024   0.189E+00    0.753E-01
DAV:   6    -0.696365292079E+03   -0.45426E-02   -0.38498E-02  9336   0.125E+00    0.278E-01
DAV:   7    -0.696366710775E+03   -0.14187E-02   -0.92827E-03  9088   0.898E-01    0.287E-01
DAV:   8    -0.696365614138E+03    0.10966E-02   -0.24389E-03  9280   0.452E-01    0.190E-01
DAV:   9    -0.696364787943E+03    0.82619E-03   -0.12635E-03  8680   0.371E-01    0.370E-02
DAV:  10    -0.696364855262E+03   -0.67320E-04   -0.74938E-04  8984   0.117E-01    0.369E-02
DAV:  11    -0.696364825609E+03    0.29653E-04   -0.37846E-05  4728   0.848E-02    0.107E-02
DAV:  12    -0.696364824702E+03    0.90744E-06   -0.20943E-05  3840   0.411E-02
   1 F= -.69636482E+03 E0= -.69636482E+03  d E =-.870716E-35
  in kB     197.41023   197.42590   197.41658    -0.03018    -0.02442     0.00771
  external pressure =      197.42 kB  Pullay stress =        0.00 kB

S854 at 20 GPa, as DFT relaxed it:
P-1; a 8.639, b 10.002, c 12.670, α 106.0, β 96.0, γ 113.6
Ti 2i 0.309 0.145 0.149
Ti 2i 0.026 0.189 0.519
Ti 2i 0.641 0.478 0.815
Sn 2i 0.668 0.168 0.334
Pb 1c 0.000 0.500 0.000
Br 2i 0.702 0.722 0.981
Br 2i 0.632 0.612 0.685
Br 2i 0.640 0.935 0.188
Br 2i 0.696 0.399 0.480
Br 2i 0.308 0.935 0.022
Br 2i 0.025 0.398 0.646
Br 2i 0.641 0.291 0.186
Br 2i 0.339 0.047 0.307
Br 2i 0.694 0.042 0.480
Br 2i 0.998 0.287 0.362
Br 2i 0.318 0.284 0.530
Br 2i 0.017 0.049 0.137
Br 2i 0.032 0.053 0.648
Br 2i 0.971 0.261 0.850
Br 2i 0.642 0.268 0.688
Br 2i 0.971 0.628 0.849
Br 2i 0.660 0.378 0.971
Br 2i 0.652 0.617 0.198
Ti has 6 Br at 2.27–2.57 Å; Sn has 6 Br at 2.44–2.55 Å; Pb has 6 Br at 2.51–2.63 Å.

VASP's OSZICAR for S854 at 20 GPa, and the stress from its OUTCAR, to which the script adds a correction for the finite basis (the Pulay stress):
       N       E                     dE             d eps       ncg     rms          rms(c)
DAV:   1    -0.698343238497E+03   -0.69834E+03   -0.10424E+01  8648   0.230E+01    0.779E+00
DAV:   2    -0.698293328534E+03    0.49910E-01   -0.37146E+00  9232   0.263E+01    0.960E+00
DAV:   3    -0.696646621770E+03    0.16467E+01   -0.88771E-01  9024   0.196E+01    0.173E+00
DAV:   4    -0.696696626685E+03   -0.50005E-01   -0.20422E-01  9256   0.342E+00    0.748E-01
DAV:   5    -0.696699219426E+03   -0.25927E-02   -0.51407E-02  9312   0.155E+00    0.572E-01
DAV:   6    -0.696696709986E+03    0.25094E-02   -0.93943E-03  9240   0.101E+00    0.213E-01
DAV:   7    -0.696696774733E+03   -0.64747E-04   -0.24161E-03  9144   0.285E-01    0.987E-02
DAV:   8    -0.696696588038E+03    0.18669E-03   -0.72354E-04  9168   0.196E-01    0.213E-02
DAV:   9    -0.696696601844E+03   -0.13805E-04   -0.14409E-04  7088   0.718E-02    0.117E-02
DAV:  10    -0.696696606588E+03   -0.47449E-05   -0.13152E-05  3928   0.386E-02
   1 F= -.69669661E+03 E0= -.69669661E+03  d E =-.244215E-38
  in kB     197.06360   195.57428   197.45911     0.50391    -0.68910    -0.40826
  external pressure =      196.70 kB  Pullay stress =        0.00 kB

PbBr2 at 20 GPa, as DFT relaxed it:
Pnma; a 6.503, b 4.646, c 8.799, α 90.0, β 90.0, γ 90.0
Pb 4c 0.220 0.250 0.891
Br 4c 0.038 0.250 0.200
Br 4c 0.837 0.750 0.435
Pb has 9 Br at 2.88–3.27 Å.

VASP's OSZICAR for PbBr2 at 20 GPa, and the stress from its OUTCAR, to which the script adds a correction for the finite basis (the Pulay stress):
       N       E                     dE             d eps       ncg     rms          rms(c)
DAV:   1    -0.334963287633E+03   -0.33496E+03   -0.25017E+00  3648   0.121E+01    0.113E+00
DAV:   2    -0.334935286092E+03    0.28002E-01   -0.18872E-01  4592   0.381E+00    0.621E-01
DAV:   3    -0.334924090458E+03    0.11196E-01   -0.92979E-02  4288   0.186E+00    0.209E-01
DAV:   4    -0.334923513567E+03    0.57689E-03   -0.11927E-02  4288   0.737E-01    0.128E-01
DAV:   5    -0.334923733173E+03   -0.21961E-03   -0.96083E-04  4344   0.252E-01    0.376E-02
DAV:   6    -0.334923748426E+03   -0.15253E-04   -0.11076E-04  4168   0.644E-02    0.791E-03
DAV:   7    -0.334923747999E+03    0.42762E-06   -0.46087E-06  1896   0.324E-02
   1 F= -.33492375E+03 E0= -.33492375E+03  d E =-.119175E-72
  in kB     199.68904   199.88943   197.93938     0.00000     0.00000     0.00000
  external pressure =      199.17 kB  Pullay stress =        0.00 kB

SnBr4 at 20 GPa, as DFT relaxed it:
P-1; a 5.893, b 6.400, c 6.691, α 74.8, β 89.6, γ 63.2
Sn 2i 0.750 0.009 0.822
Br 2i 0.032 0.724 0.186
Br 2i 0.418 0.276 0.526
Br 2i 0.472 0.262 0.061
Br 2i 0.079 0.727 0.667
Sn has 6 Br at 2.43–2.65 Å.

VASP's OSZICAR for SnBr4 at 20 GPa, and the stress from its OUTCAR, to which the script adds a correction for the finite basis (the Pulay stress):
       N       E                     dE             d eps       ncg     rms          rms(c)
DAV:   1    -0.156297142497E+03   -0.15630E+03   -0.28015E+00  7928   0.173E+01    0.229E+00
DAV:   2    -0.156294417888E+03    0.27246E-02   -0.13099E-01  8640   0.477E+00    0.175E+00
DAV:   3    -0.156299669358E+03   -0.52515E-02   -0.42608E-02  8456   0.238E+00    0.458E-01
DAV:   4    -0.156299237376E+03    0.43198E-03   -0.35443E-03  8672   0.806E-01    0.193E-01
DAV:   5    -0.156299129365E+03    0.10801E-03   -0.45794E-04  8520   0.308E-01    0.735E-02
DAV:   6    -0.156299168756E+03   -0.39391E-04   -0.29578E-05  6480   0.148E-01    0.151E-02
DAV:   7    -0.156299152024E+03    0.16732E-04   -0.22164E-05  4544   0.390E-02    0.227E-03
DAV:   8    -0.156299154152E+03   -0.21280E-05   -0.93267E-07  3464   0.451E-02
   1 F= -.15629915E+03 E0= -.15629915E+03  d E =-.126537E-21
  in kB     199.21512   199.10436   198.14803     0.08526    -0.27195    -0.07071
  external pressure =      198.82 kB  Pullay stress =        0.00 kB

TiBr4 at 20 GPa, as DFT relaxed it:
P-1; a 5.709, b 6.269, c 6.608, α 105.2, β 90.0, γ 117.0
Ti 2i 0.250 0.000 0.157
Br 2i 0.962 0.735 0.806
Br 2i 0.554 0.263 0.452
Br 2i 0.539 0.264 0.936
Br 2i 0.943 0.737 0.319
Ti has 6 Br at 2.29–2.52 Å.

VASP's OSZICAR for TiBr4 at 20 GPa, and the stress from its OUTCAR, to which the script adds a correction for the finite basis (the Pulay stress):
       N       E                     dE             d eps       ncg     rms          rms(c)
DAV:   1    -0.145061776651E+03   -0.14506E+03   -0.27365E+00 10036   0.271E+01    0.529E+00
DAV:   2    -0.144871184047E+03    0.19059E+00   -0.20505E+00  9988   0.341E+01    0.634E+00
DAV:   3    -0.144154477869E+03    0.71671E+00   -0.53929E-01 10324   0.264E+01    0.977E-01
DAV:   4    -0.144169745181E+03   -0.15267E-01   -0.13178E-01  9492   0.229E+00    0.308E-01
DAV:   5    -0.144172543539E+03   -0.27984E-02   -0.11060E-02  8534   0.595E-01    0.299E-01
DAV:   6    -0.144171744345E+03    0.79919E-03   -0.49337E-03 10452   0.137E+00    0.126E-01
DAV:   7    -0.144171672278E+03    0.72068E-04   -0.98718E-04  9546   0.348E-01    0.721E-02
DAV:   8    -0.144171602041E+03    0.70237E-04   -0.81021E-04  9404   0.368E-01    0.258E-02
DAV:   9    -0.144171587604E+03    0.14437E-04   -0.12376E-04  8504   0.921E-02    0.136E-02
DAV:  10    -0.144171584057E+03    0.35469E-05   -0.25978E-06  3884   0.350E-02    0.651E-03
DAV:  11    -0.144171582487E+03    0.15693E-05   -0.57570E-06  5132   0.343E-02
   1 F= -.14417158E+03 E0= -.14417158E+03  d E =-.305865E-18
  in kB     196.50623   196.00346   195.73228     0.10992     0.21479     0.16470
  external pressure =      196.08 kB  Pullay stress =        0.00 kB

Br at 20 GPa, as DFT relaxed it:
Cmce; a 5.545, b 3.658, c 8.054, α 90.0, β 90.0, γ 90.0
Br 8f 0.500 0.178 0.122
Br–Br contacts of 2.35–2.76 Å.

VASP's OSZICAR for Br at 20 GPa, and the stress from its OUTCAR, to which the script adds a correction for the finite basis (the Pulay stress):
       N       E                     dE             d eps       ncg     rms          rms(c)
DAV:   1    -0.506723773568E+02   -0.50672E+02   -0.56669E-01  6772   0.490E+00    0.373E-01
DAV:   2    -0.506740865559E+02   -0.17092E-02   -0.15076E-02  7564   0.624E-01    0.244E-01
DAV:   3    -0.506740487344E+02    0.37821E-04   -0.44728E-03  7080   0.354E-01    0.478E-02
DAV:   4    -0.506739815947E+02    0.67140E-04   -0.37101E-04  7008   0.966E-02    0.281E-02
DAV:   5    -0.506739856080E+02   -0.40132E-05   -0.37151E-05  7212   0.371E-02    0.716E-03
DAV:   6    -0.506739841492E+02    0.14588E-05   -0.47546E-06  7148   0.104E-02    0.339E-03
DAV:   7    -0.506739828026E+02    0.13466E-05   -0.75253E-07  4000   0.446E-03    0.793E-04
DAV:   8    -0.506739831122E+02   -0.30963E-06   -0.93831E-08  3772   0.165E-03
   1 F= -.50673983E+02 E0= -.50673983E+02  d E =-.433278E-13
  in kB     199.59823   198.30096   200.58380     0.00000     0.00000     0.00000
  external pressure =      199.49 kB  Pullay stress =        0.00 kB
